# A search for the first reaction for F1-1: Ba3Sr2PbSe6O18

Its self-consistent runs, the preliminary ones and those for corrections included. Energies and band edges depend on the cutoff and k-points, and different programs and functionals share no zero
| Program | Functional | Cutoff (eV) | Cell | Å³/atom | k-points | Energy (eV) | Pressure (GPa) | Largest force (eV/Å) |
| --- | --- | --- | --- | --- | --- | --- | --- | --- |
| VASP | r2scan+rvv10 (spin) | 500 | Ba2Se2O6 | 17.486 | 12 | −138.80840 |  | 0.0664 |
| VASP | r2scan+rvv10 | 600 | Ba2Se2O6 | 17.115 | 11 | −138.82769 | 0.032 | 0.0084 |
| VASP | r2scan+rvv10 | 600 | Ba2Se2O6 | 17.115 | 42 | −138.82790 | 0.006 | 0.0078 |
| VASP | r2scan+rvv10 (spin) | 500 | Pb2Se2O6 | 15.970 | 14 | −185.67066 |  | 0.1150 |
| VASP | r2scan+rvv10 | 600 | Pb2Se2O6 | 15.567 | 11 | −185.69575 | 0.042 | 0.0100 |
| VASP | r2scan+rvv10 | 600 | Pb2Se2O6 | 15.567 | 48 | −185.69539 | 0.017 | 0.0103 |
| VASP | r2scan+rvv10 (spin) | 500 | Sr2Se2O6 | 15.346 | 14 | −123.10687 |  | 0.1273 |
| VASP | r2scan+rvv10 | 600 | Sr2Se2O6 | 15.009 | 11 | −123.12702 | −0.009 | 0.0089 |
| VASP | r2scan+rvv10 | 600 | Sr2Se2O6 | 15.009 | 48 | −123.12686 | −0.021 | 0.0090 |
| VASP | r2scan+rvv10 (spin) | 500 | Si12O26 | 24.976 | 4 | −353.94019 |  | 2.5350 |
| VASP | r2scan+rvv10 (spin) | 600 | Si12O26 | 21.091 | 4 | −354.52075 | −0.021 | 0.0245 |
| VASP | r2scan+rvv10 (spin) | 600 | Si12O26 | 21.028 | 4 | −354.51922 | 0.017 | 0.0117 |
| VASP | r2scan+rvv10 | 500 | Si12O26 | 21.028 | 4 | −350.92989 |  | 1.7697 |
| VASP | r2scan+rvv10 (spin) | 500 | Si12O26 | 21.028 | 4 | −354.54780 |  | 0.0130 |
| VASP | r2scan+rvv10 (spin) | 500 | Si12O26 | 21.028 | 4 | −354.54289 |  | 0.0278 |
| VASP | r2scan+rvv10 (spin) | 500 | Si12O26 | 21.028 | 4 | −354.54386 |  | 0.0196 |
| VASP | r2scan+rvv10 (spin) | 500 | Si12O26 | 21.028 | 4 | −354.54520 |  | 0.0199 |
| VASP | r2scan+rvv10 (spin) | 600 | Si12O26 | 21.028 | 13 | −354.51940 | 0.006 | 0.0114 |
| VASP | r2scan+rvv10 (spin) | 500 | Si12O26 | 24.976 | 7 | −353.94163 |  | 2.5230 |
| VASP | r2scan+rvv10 (spin) | 500 | Si12O26 | 24.976 | 7 | −353.94149 |  | 2.5224 |
| VASP | r2scan+rvv10 (spin) | 500 | Si12O26 | 24.976 | 7 | −353.94225 |  | 2.5099 |
| VASP | r2scan+rvv10 (spin) | 500 | Si12O26 | 24.976 | 7 | −353.94192 |  | 2.5092 |
| VASP | r2scan+rvv10 (spin) | 600 | Si12O26 | 21.147 | 4 | −354.51616 | −0.042 | 0.0410 |
| VASP | r2scan+rvv10 (spin) | 600 | Si12O26 | 21.054 | 4 | −354.51471 | 0.023 | 0.0116 |
| VASP | r2scan+rvv10 (spin) | 500 | Si10O16 | 19.037 | 7 | −242.55733 |  | 0.3786 |
| VASP | r2scan+rvv10 | 600 | Si10O16 | 17.418 | 6 | −242.94671 | 0.131 | 0.3512 |
| VASP | r2scan+rvv10 | 600 | Si10O16 | 17.163 | 7 | −242.96251 | 0.030 | 0.0299 |
| VASP | r2scan+rvv10 | 600 | Si10O16 | 17.163 | 26 | −242.96269 | 0.031 | 0.0293 |
| VASP | r2scan+rvv10 (spin) | 500 | Si3O6 | 12.652 | 13 | −88.07432 |  | 0.0494 |
| VASP | r2scan+rvv10 | 600 | Si3O6 | 12.206 | 7 | −88.09408 | −0.076 | 0.0245 |
| VASP | r2scan+rvv10 | 600 | Si3O6 | 12.206 | 27 | −88.09413 | −0.072 | 0.0242 |
| VASP | r2scan+rvv10 (spin) | 500 | Si3O6 | 12.651 | 13 | −88.07486 |  | 0.0478 |
| VASP | r2scan+rvv10 | 600 | Si3O6 | 12.202 | 7 | −88.09402 | −0.085 | 0.0252 |
| VASP | r2scan+rvv10 | 600 | Si3O6 | 12.202 | 27 | −88.09409 | −0.089 | 0.0248 |
| VASP | r2scan+rvv10 (spin) | 500 | Si6O12 | 12.727 | 9 | −176.09849 |  | 0.1143 |
| VASP | r2scan+rvv10 | 600 | Si6O12 | 12.127 | 9 | −176.16786 | 0.058 | 0.0093 |
| VASP | r2scan+rvv10 | 600 | Si6O12 | 12.127 | 35 | −176.16774 | 0.034 | 0.0099 |
| VASP | r2scan+rvv10 (spin) | 500 | Ba4Se8O20 | 16.531 | 6 | −390.52803 |  | 0.1990 |
| VASP | r2scan+rvv10 | 600 | Ba4Se8O20 | 15.997 | 4 | −390.63731 | −0.011 | 0.0167 |
| VASP | r2scan+rvv10 | 600 | Ba4Se8O20 | 15.997 | 17 | −390.63893 | −0.028 | 0.0172 |
| VASP | r2scan+rvv10 (spin) | 500 | Ba2Si8O18 | 12.310 | 6 | −316.04042 |  | 0.0949 |
| VASP | r2scan+rvv10 | 600 | Ba2Si8O18 | 12.206 | 6 | −316.04678 | −0.004 | 0.0049 |
| VASP | r2scan+rvv10 | 600 | Ba2Si8O18 | 12.206 | 15 | −316.04683 | −0.004 | 0.0047 |
| VASP | r2scan+rvv10 (spin) | 500 | Pb8Se8O24 | 16.128 | 5 | −742.68231 |  | 0.1738 |
| VASP | r2scan+rvv10 | 600 | Pb8Se8O24 | 15.611 | 4 | −742.81298 | 0.017 | 0.0265 |
| VASP | r2scan+rvv10 | 600 | Pb8Se8O24 | 15.611 | 14 | −742.81480 | −0.012 | 0.0277 |
| VASP | r2scan+rvv10 (spin) | 500 | Sr4Se8O20 | 16.312 | 7 | −358.86251 |  | 0.1989 |
| VASP | r2scan+rvv10 | 600 | Sr4Se8O20 | 15.555 | 6 | −359.01330 | 0.014 | 0.0342 |
| VASP | r2scan+rvv10 | 600 | Sr4Se8O20 | 15.555 | 31 | −359.01295 | 0.009 | 0.0343 |
| VASP | r2scan+rvv10 (spin) | 500 | Sr4Se4O12 | 15.347 | 8 | −246.23506 |  | 0.1418 |
| VASP | r2scan+rvv10 | 600 | Sr4Se4O12 | 15.021 | 6 | −246.24660 | −0.024 | 0.0101 |
| VASP | r2scan+rvv10 | 600 | Sr4Se4O12 | 15.021 | 22 | −246.25183 | −0.007 | 0.0173 |
